# Tests for magnetic moments: AlCrGaAgBr8O

The nominal charges in AlCrGaAgBr8O are Al +3, Cr +3, Ga +3, Ag +1, Br -1 and O -2.

Our DFT code, spin-polarised r²SCAN+U with U in eV of Cr 3.67, polymorph F2 (state F2-1), seeded moments: free atoms (some lines and columns)
Crystal: 26 atoms, lattice volume = 748.783 Å³
Starting moments: Σ|m| = 6 μB on 2 of 26 sites
SCF iter   1: F=-76475.749088 eV  dr2=7.46e0  M=6.000 μB ∫|m|=8.198 μB
SCF iter   2: F=-76477.678071 eV  dr2=3.41e0  M=6.000 μB ∫|m|=8.121 μB
SCF iter   7: F=-76479.010333 eV  dr2=3.48e-3  M=6.000 μB ∫|m|=7.742 μB
SCF iter  12: F=-76479.014870 eV  dr2=4.69e-6  M=6.000 μB ∫|m|=7.588 μB
SCF converged after 12 iterations
Magnetization: 6.0000 μB (114.0000 up, 108.0000 down)
Absolute magnetization: 7.5791 μB (∫|ρ↑−ρ↓|, with the PAW one-centre terms)
E sigma→0 (E₀):  -76479.014870 eV

Our DFT code, spin-polarised r²SCAN+U with U in eV of Cr 3.67, polymorph F2 (state F2-1), seeded moments: nominal charges (some lines and columns)
Crystal: 26 atoms, lattice volume = 748.783 Å³
Starting moments: Σ|m| = 5.7 μB on 2 of 26 sites
SCF iter   1: dr2=1.10e1  M=6.000 μB ∫|m|=6.685 μB
SCF iter   2: dr2=3.41e0  M=6.000 μB ∫|m|=6.981 μB
SCF iter  13: F=-76478.778936 eV  dr2=3.68e-1  M=6.000 μB ∫|m|=7.252 μB
SCF iter  24: F=-76479.014870 eV  dr2=3.18e-6  M=6.000 μB ∫|m|=7.578 μB
SCF converged after 24 iterations
Magnetization: 6.0000 μB (114.0000 up, 108.0000 down)
Absolute magnetization: 7.5691 μB (∫|ρ↑−ρ↓|, with the PAW one-centre terms)
E sigma→0 (E₀):  -76479.014870 eV

Our DFT code, spin-polarised r²SCAN+U with U in eV of Cr 3.67, polymorph F2 (state F2-1), seeded moments: last state (some lines and columns)
Crystal: 26 atoms, lattice volume = 748.783 Å³
Starting moments: Σ|m| = 6.46 μB on 2 of 26 sites
SCF iter   1: dr2=8.08e0  M=6.000 μB ∫|m|=7.461 μB
SCF iter   2: dr2=3.26e0  M=6.000 μB ∫|m|=7.772 μB
SCF iter   7: dr2=4.11e-3  M=6.000 μB ∫|m|=7.701 μB
SCF iter  13: F=-76479.014875 eV  dr2=1.40e-6  M=6.000 μB ∫|m|=7.584 μB
SCF converged after 13 iterations
Magnetization: 6.0000 μB (114.0000 up, 108.0000 down)
Absolute magnetization: 7.5749 μB (∫|ρ↑−ρ↓|, with the PAW one-centre terms)
E sigma→0 (E₀):  -76479.014875 eV

Our DFT code, spin-polarised r²SCAN+U with U in eV of Cr 3.67, polymorph F3 (state F3-1), seeded moments: free atoms (some lines and columns)
Crystal: 26 atoms, lattice volume = 762.466 Å³
Starting moments: Σ|m| = 6 μB on 2 of 26 sites
SCF iter   1: F=-76475.751473 eV  dr2=7.54e0  M=6.000 μB ∫|m|=8.206 μB
SCF iter   2: F=-76477.729408 eV  dr2=3.41e0  M=6.000 μB ∫|m|=8.125 μB
SCF iter   7: F=-76479.070104 eV  dr2=3.68e-3  M=6.000 μB ∫|m|=7.741 μB
SCF iter  12: F=-76479.074889 eV  dr2=4.91e-6  M=6.000 μB ∫|m|=7.585 μB
SCF converged after 12 iterations
Magnetization: 6.0000 μB (114.0000 up, 108.0000 down)
Absolute magnetization: 7.5756 μB (∫|ρ↑−ρ↓|, with the PAW one-centre terms)
E sigma→0 (E₀):  -76479.074889 eV

Our DFT code, spin-polarised r²SCAN+U with U in eV of Cr 3.67, polymorph F3 (state F3-1), seeded moments: nominal charges (some lines and columns)
Crystal: 26 atoms, lattice volume = 762.466 Å³
Starting moments: Σ|m| = 5.7 μB on 2 of 26 sites
SCF iter   1: dr2=1.14e1  M=6.000 μB ∫|m|=6.479 μB
SCF iter   2: dr2=3.36e0  M=6.000 μB ∫|m|=6.888 μB
SCF iter  12: F=-76477.960473 eV  dr2=1.18e-1  M=6.000 μB ∫|m|=7.326 μB
SCF iter  22: F=-76479.074892 eV  dr2=1.63e-6  M=6.000 μB ∫|m|=7.572 μB
SCF converged after 22 iterations
Magnetization: 6.0000 μB (114.0000 up, 108.0000 down)
Absolute magnetization: 7.5633 μB (∫|ρ↑−ρ↓|, with the PAW one-centre terms)
E sigma→0 (E₀):  -76479.074892 eV

Our DFT code, spin-polarised r²SCAN+U with U in eV of Cr 3.67, polymorph F3 (state F3-1), seeded moments: last state (some lines and columns)
Crystal: 26 atoms, lattice volume = 762.466 Å³
Starting moments: Σ|m| = 6.46 μB on 2 of 26 sites
SCF iter   1: dr2=8.18e0  M=6.000 μB ∫|m|=7.459 μB
SCF iter   2: dr2=3.28e0  M=6.000 μB ∫|m|=7.770 μB
SCF iter   7: dr2=4.48e-3  M=6.000 μB ∫|m|=7.697 μB
SCF iter  13: F=-76479.074895 eV  dr2=1.59e-6  M=6.000 μB ∫|m|=7.581 μB
SCF converged after 13 iterations
Magnetization: 6.0000 μB (114.0000 up, 108.0000 down)
Absolute magnetization: 7.5715 μB (∫|ρ↑−ρ↓|, with the PAW one-centre terms)
E sigma→0 (E₀):  -76479.074895 eV

Our DFT code, spin-polarised r²SCAN+U with U in eV of Cr 3.67, polymorph S102, seeded moments: free atoms (some lines and columns)
Crystal: 26 atoms, lattice volume = 754.274 Å³
Starting moments: Σ|m| = 6 μB on 2 of 26 sites
SCF iter   1: F=-76475.638003 eV  dr2=7.49e0  M=6.000 μB ∫|m|=8.205 μB
SCF iter   2: F=-76477.573151 eV  dr2=3.41e0  M=6.000 μB ∫|m|=8.130 μB
SCF iter   7: F=-76478.903609 eV  dr2=3.34e-3  M=6.000 μB ∫|m|=7.759 μB
SCF iter  12: F=-76478.908169 eV  dr2=4.21e-6  M=6.000 μB ∫|m|=7.604 μB
SCF converged after 12 iterations
Magnetization: 6.0000 μB (114.0000 up, 108.0000 down)
Absolute magnetization: 7.5952 μB (∫|ρ↑−ρ↓|, with the PAW one-centre terms)
E sigma→0 (E₀):  -76478.908169 eV

Our DFT code, spin-polarised r²SCAN+U with U in eV of Cr 3.67, polymorph S102, seeded moments: nominal charges (some lines and columns)
Crystal: 26 atoms, lattice volume = 754.274 Å³
Starting moments: Σ|m| = 5.7 μB on 2 of 26 sites
SCF iter   1: dr2=1.10e1  M=6.000 μB ∫|m|=6.660 μB
SCF iter   2: dr2=3.41e0  M=6.000 μB ∫|m|=6.989 μB
SCF iter  14: F=-76478.711452 eV  dr2=6.87e-2  M=6.000 μB ∫|m|=7.399 μB
SCF iter  26: F=-76478.908162 eV  dr2=1.28e-5  M=6.000 μB ∫|m|=7.592 μB
SCF converged after 26 iterations
Magnetization: 6.0000 μB (114.0000 up, 108.0000 down)
Absolute magnetization: 7.5824 μB (∫|ρ↑−ρ↓|, with the PAW one-centre terms)
E sigma→0 (E₀):  -76478.908162 eV

Our DFT code, spin-polarised r²SCAN+U with U in eV of Cr 3.67, polymorph S102, seeded moments: last state (some lines and columns)
Crystal: 26 atoms, lattice volume = 754.274 Å³
Starting moments: Σ|m| = 6.47 μB on 2 of 26 sites
SCF iter   1: dr2=8.14e0  M=6.000 μB ∫|m|=7.467 μB
SCF iter   2: dr2=3.27e0  M=6.000 μB ∫|m|=7.785 μB
SCF iter   7: dr2=4.08e-3  M=6.000 μB ∫|m|=7.722 μB
SCF iter  13: F=-76478.908174 eV  dr2=1.82e-6  M=6.000 μB ∫|m|=7.601 μB
SCF converged after 13 iterations
Magnetization: 6.0000 μB (114.0000 up, 108.0000 down)
Absolute magnetization: 7.5914 μB (∫|ρ↑−ρ↓|, with the PAW one-centre terms)
E sigma→0 (E₀):  -76478.908174 eV

Our DFT code, spin-polarised r²SCAN+U with U in eV of Cr 3.67, polymorph S87, seeded moments: free atoms (some lines and columns)
Crystal: 26 atoms, lattice volume = 778.929 Å³
Starting moments: Σ|m| = 6 μB on 2 of 26 sites
SCF iter   1: F=-76475.725156 eV  dr2=7.64e0  M=6.000 μB ∫|m|=8.195 μB
SCF iter   2: F=-76477.744140 eV  dr2=3.43e0  M=6.000 μB ∫|m|=8.129 μB
SCF iter   7: F=-76479.096591 eV  dr2=3.28e-3  M=6.000 μB ∫|m|=7.750 μB
SCF iter  12: F=-76479.101490 eV  dr2=5.15e-6  M=6.000 μB ∫|m|=7.597 μB
SCF converged after 12 iterations
Magnetization: 6.0000 μB (114.0000 up, 108.0000 down)
Absolute magnetization: 7.5871 μB (∫|ρ↑−ρ↓|, with the PAW one-centre terms)
E sigma→0 (E₀):  -76479.101490 eV

Our DFT code, spin-polarised r²SCAN+U with U in eV of Cr 3.67, polymorph S87, seeded moments: nominal charges (some lines and columns)
Crystal: 26 atoms, lattice volume = 778.929 Å³
Starting moments: Σ|m| = 5.7 μB on 2 of 26 sites
SCF iter   1: dr2=1.13e1  M=6.000 μB ∫|m|=6.676 μB
SCF iter   2: dr2=3.43e0  M=6.000 μB ∫|m|=6.986 μB
SCF iter  13: F=-76478.837738 eV  dr2=3.69e-1  M=6.000 μB ∫|m|=7.272 μB
SCF iter  25: F=-76479.101494 eV  dr2=3.72e-6  M=6.000 μB ∫|m|=7.592 μB
SCF converged after 25 iterations
Magnetization: 6.0000 μB (114.0000 up, 108.0000 down)
Absolute magnetization: 7.5826 μB (∫|ρ↑−ρ↓|, with the PAW one-centre terms)
E sigma→0 (E₀):  -76479.101494 eV

Our DFT code, spin-polarised r²SCAN+U with U in eV of Cr 3.67, polymorph S87, seeded moments: last state (some lines and columns)
Crystal: 26 atoms, lattice volume = 778.929 Å³
Starting moments: Σ|m| = 6.46 μB on 2 of 26 sites
SCF iter   1: dr2=8.33e0  M=6.000 μB ∫|m|=7.457 μB
SCF iter   2: dr2=3.29e0  M=6.000 μB ∫|m|=7.781 μB
SCF iter   7: dr2=4.10e-3  M=6.000 μB ∫|m|=7.709 μB
SCF iter  13: F=-76479.101495 eV  dr2=2.26e-6  M=6.000 μB ∫|m|=7.593 μB
SCF converged after 13 iterations
Magnetization: 6.0000 μB (114.0000 up, 108.0000 down)
Absolute magnetization: 7.5836 μB (∫|ρ↑−ρ↓|, with the PAW one-centre terms)
E sigma→0 (E₀):  -76479.101495 eV

Our DFT code, spin-polarised r²SCAN+U with U in eV of Cr 3.67, polymorph S89, seeded moments: free atoms (some lines and columns)
Crystal: 52 atoms, lattice volume = 1565.445 Å³
Starting moments: Σ|m| = 12 μB on 4 of 52 sites
SCF iter   1: F=-152951.561137 eV  dr2=1.51e1  M=12.000 μB ∫|m|=16.394 μB
SCF iter   2: F=-152955.523384 eV  dr2=6.78e0  M=12.000 μB ∫|m|=16.268 μB
SCF iter   7: F=-152958.181076 eV  dr2=7.63e-3  M=12.000 μB ∫|m|=15.512 μB
SCF iter  13: F=-152958.191955 eV  dr2=4.34e-6  M=12.000 μB ∫|m|=15.189 μB
SCF converged after 13 iterations
Magnetization: 12.0000 μB (228.0000 up, 216.0000 down)
Absolute magnetization: 15.1701 μB (∫|ρ↑−ρ↓|, with the PAW one-centre terms)
E sigma→0 (E₀):  -152958.191955 eV

Our DFT code, spin-polarised r²SCAN+U with U in eV of Cr 3.67, polymorph S89, seeded moments: nominal charges (some lines and columns)
Crystal: 52 atoms, lattice volume = 1565.445 Å³
Starting moments: Σ|m| = 11.4 μB on 4 of 52 sites
SCF iter   1: dr2=2.30e1  M=12.000 μB ∫|m|=13.066 μB
SCF iter   2: dr2=6.70e0  M=12.000 μB ∫|m|=13.849 μB
SCF iter  12: F=-152957.591176 eV  dr2=1.17e-1  M=12.000 μB ∫|m|=15.109 μB
SCF iter  22: F=-152958.191948 eV  dr2=4.38e-6  M=12.000 μB ∫|m|=15.177 μB
SCF converged after 22 iterations
Magnetization: 12.0000 μB (228.0000 up, 216.0000 down)
Absolute magnetization: 15.1582 μB (∫|ρ↑−ρ↓|, with the PAW one-centre terms)
E sigma→0 (E₀):  -152958.191948 eV

Our DFT code, spin-polarised r²SCAN+U with U in eV of Cr 3.67, polymorph S89, seeded moments: last state (some lines and columns)
Crystal: 52 atoms, lattice volume = 1565.445 Å³
Starting moments: Σ|m| = 12.92 μB on 4 of 52 sites
SCF iter   1: dr2=1.65e1  M=12.000 μB ∫|m|=14.902 μB
SCF iter   2: dr2=6.52e0  M=12.000 μB ∫|m|=15.562 μB
SCF iter   7: dr2=8.89e-3  M=12.000 μB ∫|m|=15.421 μB
SCF iter  13: F=-152958.191955 eV  dr2=3.53e-6  M=12.000 μB ∫|m|=15.190 μB
SCF converged after 13 iterations
Magnetization: 12.0000 μB (228.0000 up, 216.0000 down)
Absolute magnetization: 15.1715 μB (∫|ρ↑−ρ↓|, with the PAW one-centre terms)
E sigma→0 (E₀):  -152958.191955 eV

Our DFT code, spin-polarised r²SCAN+U with U in eV of Cr 3.67, polymorph S96, seeded moments: free atoms (some lines and columns)
Crystal: 52 atoms, lattice volume = 1511.605 Å³
Starting moments: Σ|m| = 12 μB on 4 of 52 sites
SCF iter   1: F=-152951.047248 eV  dr2=1.53e1  M=12.000 μB ∫|m|=16.398 μB
SCF iter   2: F=-152955.101808 eV  dr2=6.95e0  M=12.000 μB ∫|m|=16.255 μB
SCF iter   7: F=-152957.865082 eV  dr2=6.73e-3  M=12.000 μB ∫|m|=15.504 μB
SCF iter  12: F=-152957.875326 eV  dr2=9.53e-6  M=12.000 μB ∫|m|=15.200 μB
SCF converged after 12 iterations
Magnetization: 12.0000 μB (228.0000 up, 216.0000 down)
Absolute magnetization: 15.1809 μB (∫|ρ↑−ρ↓|, with the PAW one-centre terms)
E sigma→0 (E₀):  -152957.875326 eV

Our DFT code, spin-polarised r²SCAN+U with U in eV of Cr 3.67, polymorph S96, seeded moments: nominal charges (some lines and columns)
Crystal: 52 atoms, lattice volume = 1511.605 Å³
Starting moments: Σ|m| = 11.4 μB on 4 of 52 sites
SCF iter   1: dr2=2.25e1  M=12.000 μB ∫|m|=13.364 μB
SCF iter   2: dr2=6.97e0  M=12.000 μB ∫|m|=13.962 μB
SCF iter  13: F=-152957.405181 eV  dr2=7.31e-1  M=12.000 μB ∫|m|=14.523 μB
SCF iter  24: F=-152957.875329 eV  dr2=7.05e-6  M=12.000 μB ∫|m|=15.180 μB
SCF converged after 24 iterations
Magnetization: 12.0000 μB (228.0000 up, 216.0000 down)
Absolute magnetization: 15.1613 μB (∫|ρ↑−ρ↓|, with the PAW one-centre terms)
E sigma→0 (E₀):  -152957.875329 eV

Our DFT code, spin-polarised r²SCAN+U with U in eV of Cr 3.67, polymorph S96, seeded moments: last state (some lines and columns)
Crystal: 52 atoms, lattice volume = 1511.605 Å³
Starting moments: Σ|m| = 12.92 μB on 4 of 52 sites
SCF iter   1: dr2=1.66e1  M=12.000 μB ∫|m|=14.912 μB
SCF iter   2: dr2=6.68e0  M=12.000 μB ∫|m|=15.553 μB
SCF iter   7: dr2=8.56e-3  M=12.000 μB ∫|m|=15.429 μB
SCF iter  13: F=-152957.875338 eV  dr2=3.50e-6  M=12.000 μB ∫|m|=15.191 μB
SCF converged after 13 iterations
Magnetization: 12.0000 μB (228.0000 up, 216.0000 down)
Absolute magnetization: 15.1726 μB (∫|ρ↑−ρ↓|, with the PAW one-centre terms)
E sigma→0 (E₀):  -152957.875338 eV

Our DFT code, spin-polarised r²SCAN+U with U in eV of Cr 3.67, polymorph S98, seeded moments: free atoms (some lines and columns)
Crystal: 52 atoms, lattice volume = 1594.945 Å³
Starting moments: Σ|m| = 12 μB on 4 of 52 sites
SCF iter   1: F=-152951.671314 eV  dr2=1.48e1  M=12.000 μB ∫|m|=16.391 μB
SCF iter   2: F=-152955.526431 eV  dr2=6.67e0  M=12.000 μB ∫|m|=16.259 μB
SCF iter   7: F=-152958.118126 eV  dr2=6.82e-3  M=12.000 μB ∫|m|=15.507 μB
SCF iter  13: F=-152958.128586 eV  dr2=4.51e-6  M=12.000 μB ∫|m|=15.186 μB
SCF converged after 13 iterations
Magnetization: 12.0000 μB (228.0000 up, 216.0000 down)
Absolute magnetization: 15.1670 μB (∫|ρ↑−ρ↓|, with the PAW one-centre terms)
E sigma→0 (E₀):  -152958.128586 eV

Our DFT code, spin-polarised r²SCAN+U with U in eV of Cr 3.67, polymorph S98, seeded moments: nominal charges (some lines and columns)
Crystal: 52 atoms, lattice volume = 1594.945 Å³
Starting moments: Σ|m| = 11.4 μB on 4 of 52 sites
SCF iter   1: dr2=2.21e1  M=12.000 μB ∫|m|=13.365 μB
SCF iter   2: dr2=6.67e0  M=12.000 μB ∫|m|=13.979 μB
SCF iter  13: F=-152957.658390 eV  dr2=7.26e-1  M=12.000 μB ∫|m|=14.527 μB
SCF iter  24: F=-152958.128569 eV  dr2=8.93e-6  M=12.000 μB ∫|m|=15.181 μB
SCF converged after 24 iterations
Magnetization: 12.0000 μB (228.0000 up, 216.0000 down)
Absolute magnetization: 15.1617 μB (∫|ρ↑−ρ↓|, with the PAW one-centre terms)
E sigma→0 (E₀):  -152958.128569 eV

Our DFT code, spin-polarised r²SCAN+U with U in eV of Cr 3.67, polymorph S98, seeded moments: last state (some lines and columns)
Crystal: 52 atoms, lattice volume = 1594.945 Å³
Starting moments: Σ|m| = 12.92 μB on 4 of 52 sites
SCF iter   1: dr2=1.62e1  M=12.000 μB ∫|m|=14.915 μB
SCF iter   2: dr2=6.41e0  M=12.000 μB ∫|m|=15.566 μB
SCF iter   7: dr2=8.23e-3  M=12.000 μB ∫|m|=15.422 μB
SCF iter  13: F=-152958.128584 eV  dr2=4.20e-6  M=12.000 μB ∫|m|=15.189 μB
SCF converged after 13 iterations
Magnetization: 12.0000 μB (228.0000 up, 216.0000 down)
Absolute magnetization: 15.1694 μB (∫|ρ↑−ρ↓|, with the PAW one-centre terms)
E sigma→0 (E₀):  -152958.128584 eV
